# Thermoelectric transport: TlPd2Cl5, polymorph S17

The nominal charges in TlPd2Cl5 are Tl +1, Pd +2 and Cl -1.

Seebeck coefficient from the bands alone at 300 K, by net doping, for S17 with a gap of 2.93 eV, in μV/K (VASP, r²SCAN without spin–orbit coupling; BoltzTraP2; ± is the largest change with a tenth of the k-points left out)
| State | Carriers | 10¹⁸ per cm³ | 10¹⁹ | 10²⁰ | 10¹⁹, with the rate following the density of states |
| --- | --- | --- | --- | --- | --- |
| S17 | holes (too heavy for band transport) | +693 | +495 ± 2 | +299 | +427 |
| S17 | electrons (too heavy for band transport) | −723 | −525 ± 5 | −327 | −482 |

No power factor or zT
Neither is given for holes and electrons, since their scattering wasn't calculated.
